# A search for the first reaction for S1: Dy3V3Pb2F32

Its self-consistent runs, the preliminary ones and those for corrections included. Energies and band edges depend on the cutoff and k-points, and different programs and functionals share no zero
| Program | Functional | Cutoff (eV) | Cell | Å³/atom | k-points | Energy (eV) | Pressure (GPa) | Largest force (eV/Å) |
| --- | --- | --- | --- | --- | --- | --- | --- | --- |
| VASP | r2scan+rvv10 (spin) | 500 | V8F40 | 13.393 | 5 | −380.37591 |  | 0.5045 |
| VASP | r2scan+rvv10 | 600 | V8F40 | 12.901 | 4 | −380.45039 | 0.049 | 0.0043 |
| VASP | r2scan+rvv10 | 600 | V8F40 | 12.901 | 15 | −380.45303 | 0.017 | 0.0050 |
| VASP | r2scan+rvv10 (spin, 4f in the core) | 500 | Dy4Pb4F28 | 15.557 | 6 | −542.13805 |  | 0.1907 |
| VASP | r2scan+rvv10 (4f in the core) | 600 | Dy4Pb4F28 | 14.802 | 4 | −542.18633 | 0.037 | 0.0232 |
| VASP | r2scan+rvv10 (4f in the core) | 600 | Dy4Pb4F28 | 14.802 | 14 | −542.18651 | −0.007 | 0.0243 |
| VASP | r2scan+rvv10 (spin) | 500 | F8Pb2 | 13.350 | 9 | −154.47649 |  | 0.0900 |
| VASP | r2scan+rvv10 | 600 | F8Pb2 | 12.942 | 6 | −154.46395 | −0.072 | 0.0076 |
| VASP | r2scan+rvv10 | 600 | F8Pb2 | 12.942 | 27 | −154.46592 | −0.017 | 0.0076 |
| VASP | r2scan+rvv10 (spin) | 500 | Pb1F4 | 15.492 | 12 | −77.02953 |  | 0.0614 |
| VASP | r2scan+rvv10 | 600 | Pb1F4 | 14.198 | 9 | −77.06772 | −0.018 | 0.0001 |
| VASP | r2scan+rvv10 | 600 | Pb1F4 | 14.158 | 12 | −77.06803 | −0.025 | 0.0005 |
| VASP | r2scan+rvv10 | 600 | Pb1F4 | 14.158 | 40 | −77.06818 | 0.029 | 0.0003 |
| VASP | r2scan+rvv10 | 600 | F1H1 | 975.000 | 1 | −9.02222 | 0.001 | 0.0002 |
| VASP | r2scan+rvv10 (spin) | 500 | F2H2 | 8.729 | 34 | −19.13009 |  | 0.0816 |
| VASP | r2scan+rvv10 | 600 | F2H2 | 8.233 | 24 | −19.13858 | 0.003 | 0.0064 |
| VASP | r2scan+rvv10 | 600 | F2H2 | 8.233 | 111 | −19.13857 | −0.187 | 0.0071 |
| VASP | r2scan+rvv10 (spin) | 500 | H2F2 | 8.639 | 32 | −18.93168 |  | 0.0979 |
| VASP | r2scan+rvv10 | 600 | H2F2 | 8.306 | 26 | −18.95907 | −0.051 | 0.0145 |
| VASP | r2scan+rvv10 | 600 | H2F2 | 8.274 | 26 | −18.95913 | 0.037 | 0.0047 |
| VASP | r2scan+rvv10 | 600 | H2F2 | 8.274 | 117 | −18.95918 | −0.129 | 0.0045 |
| VASP | r2scan+rvv10 (spin) | 500 | H2F2 | 9.054 | 32 | −18.94244 |  | 0.0655 |
| VASP | r2scan+rvv10 | 600 | H2F2 | 8.271 | 26 | −18.95909 | 0.004 | 0.0004 |
| VASP | r2scan+rvv10 | 600 | H2F2 | 8.287 | 26 | −18.95884 | −0.005 | 0.0007 |
| VASP | r2scan+rvv10 | 600 | H2F2 | 8.287 | 117 | −18.95887 | −0.186 | 0.0006 |
| VASP | r2scan+rvv10 (spin) | 500 | H2Pb2F10 | 14.787 | 10 | −172.58827 |  | 0.1137 |
| VASP | r2scan+rvv10 | 600 | H2Pb2F10 | 12.430 | 8 | −172.73535 | 0.042 | 0.0084 |
| VASP | r2scan+rvv10 | 600 | H2Pb2F10 | 12.433 | 8 | −172.73649 | −0.037 | 0.0018 |
| VASP | r2scan+rvv10 | 600 | H2Pb2F10 | 12.433 | 35 | −172.73686 | −0.048 | 0.0014 |
